# More states and competing phases in DFT: SbWS4F

DFT here is VASP in r²SCAN+rVV10.

S9, as DFT relaxed it:
P1; a 5.498, b 9.461, c 17.762, α 95.2, β 95.0, γ 90.5
Sb 0.441 0.073 0.543
Sb 0.774 0.292 0.378
Sb 0.672 0.599 0.604
Sb 0.153 0.431 0.719
Sb 0.313 0.494 0.280
Sb 0.946 0.828 0.431
W 0.534 0.823 0.991
W 0.035 0.323 0.992
W 0.535 0.490 0.992
W 0.034 0.990 0.991
W 0.535 0.156 0.991
W 0.035 0.657 0.992
S 0.265 0.171 0.698
S 0.027 0.447 0.585
S 0.231 0.069 0.283
S 0.848 0.930 0.732
S 0.576 0.514 0.726
S 0.874 0.436 0.273
S 0.001 0.753 0.678
S 0.402 0.422 0.406
S 0.342 0.641 0.903
S 0.842 0.807 0.903
S 0.892 0.839 0.080
S 0.391 0.005 0.080
S 0.343 0.308 0.903
S 0.894 0.505 0.081
S 0.364 0.748 0.344
S 0.909 0.095 0.669
S 0.554 0.161 0.259
S 0.233 0.860 0.251
S 0.843 0.474 0.904
S 0.343 0.974 0.902
S 0.394 0.672 0.081
S 0.893 0.171 0.080
S 0.843 0.142 0.902
S 0.394 0.338 0.081
F 0.557 0.064 0.440
F 0.504 0.276 0.546
F 0.112 0.096 0.494
F 0.752 0.849 0.518
F 0.909 0.627 0.437
F 0.228 0.828 0.506
Sb has 3 S/F at 1.93–2.57 Å; W has 6 S at 2.40–2.41 Å; S–S contacts of 2.01–2.12 Å.

The relaxation of S9 on the coarser k-mesh, printed by the script:
step   energy/eV  volume/Å³  force/(eV/Å)  pressure/GPa  cycles
   1  -712.86423    906.617        0.8129         1.164      12
   2  -712.87248    920.629        0.8003         0.815      15
   3  -712.95659    916.577         0.247         0.287      15
   4  -712.94877     913.72         0.134         0.006      14
   5  -712.96653    915.054        0.0563         0.047      18
   6  -712.96553    915.877        0.0867         0.017      14
   7  -712.96976    916.426        0.0262         0.062      15
   8  -712.96572    916.426        0.1444         0.051      12
   9  -712.95275    930.426        0.1436         -0.27      15
  10  -712.96956    916.519         0.027         0.045      19

VASP's OSZICAR for S9, on the final 4×3×2 k-mesh:
       N       E                     dE             d eps       ncg     rms          rms(c)
DAV:   1    -0.713047304449E+03   -0.71305E+03   -0.10510E+01 11184   0.172E+01    0.735E+01
DAV:   2    -0.712971391457E+03    0.75913E-01   -0.12881E+00 12512   0.826E+00    0.475E+01
DAV:   3    -0.712992666122E+03   -0.21275E-01   -0.41423E-01 12448   0.655E+00    0.320E+00
DAV:   4    -0.712972712860E+03    0.19953E-01   -0.16841E-01 12368   0.307E+00    0.893E-01
DAV:   5    -0.712970295098E+03    0.24178E-02   -0.39178E-02 12344   0.108E+00    0.666E-01
DAV:   6    -0.712969969093E+03    0.32601E-03   -0.56328E-03 12648   0.375E-01    0.315E-01
DAV:   7    -0.712969620822E+03    0.34827E-03   -0.14726E-03 11864   0.198E-01    0.143E-01
DAV:   8    -0.712969569624E+03    0.51198E-04   -0.90796E-04 10672   0.196E-01    0.516E-02
DAV:   9    -0.712969572469E+03   -0.28449E-05   -0.25695E-04  9616   0.697E-02    0.339E-02
DAV:  10    -0.712969562186E+03    0.10282E-04   -0.22438E-05  5472   0.566E-02
   1 F= -.71296956E+03 E0= -.71296956E+03  d E =-.121736E-77

S10, as DFT relaxed it:
P1; a 5.503, b 9.449, c 17.785, α 91.7, β 96.2, γ 90.4
Sb 0.050 0.687 0.516
Sb 0.527 0.411 0.375
Sb 0.019 0.273 0.598
Sb 0.608 0.493 0.714
Sb 0.865 0.175 0.263
Sb 0.469 0.975 0.438
W 0.906 0.007 0.986
W 0.406 0.507 0.987
W 0.907 0.341 0.987
W 0.406 0.841 0.987
W 0.907 0.674 0.987
W 0.407 0.174 0.986
S 0.452 0.736 0.682
S 0.692 0.452 0.581
S 0.464 0.536 0.252
S 0.872 0.993 0.734
S 0.203 0.387 0.718
S 0.970 0.334 0.371
S 0.711 0.155 0.671
S 0.930 0.953 0.336
S 0.043 0.170 0.898
S 0.542 0.002 0.898
S 0.603 0.012 0.075
S 0.104 0.846 0.075
S 0.043 0.503 0.898
S 0.604 0.345 0.075
S 0.825 0.811 0.249
S 0.807 0.810 0.673
S 0.425 0.206 0.285
S 0.465 0.751 0.263
S 0.544 0.336 0.898
S 0.043 0.835 0.898
S 0.105 0.179 0.075
S 0.604 0.679 0.075
S 0.543 0.669 0.898
S 0.104 0.513 0.076
F 0.824 0.640 0.427
F 0.177 0.494 0.513
F 0.295 0.728 0.446
F 0.731 0.892 0.504
F 0.593 0.161 0.476
F 0.260 0.977 0.520
Sb has 3 S/F at 1.95–2.56 Å; W has 6 S at 2.40–2.41 Å; S–S contacts of 2.03–2.10 Å.

The relaxation of S10 on the coarser k-mesh, printed by the script:
step   energy/eV  volume/Å³  force/(eV/Å)  pressure/GPa  cycles
   1  -712.68082    908.723        0.7718         1.201      11
   2  -712.69382     922.85        0.7604         0.827      15
   3  -712.78339    918.555        0.2138         0.263      14
   4  -712.78922     919.63        0.0425         0.046      15
   5   -712.7903    920.685        0.0907        -0.032      17
   6  -712.79117    920.339        0.0317        -0.083      13
   7   -712.7612    911.788        0.2007         0.421      14
   8  -712.78891    918.031        0.0745         0.174      15
   9  -712.79215    918.244        0.1095         1.226      10
  10  -712.77044    927.361        0.3008        -0.381      14
  11  -712.79187    921.188        0.0266         0.011      14
  12  -712.87488    921.188        0.2108        -0.028      12
  13  -712.86313     908.27        0.2095         0.277      16
  14  -712.88115    917.916        0.0449         0.096      13
  15  -712.88255    919.829        0.0428         0.054      17
  16  -712.88276    919.041        0.0216          0.05      21

VASP's OSZICAR for S10, on the final 4×3×2 k-mesh:
       N       E                     dE             d eps       ncg     rms          rms(c)
DAV:   1    -0.713011887993E+03   -0.71301E+03   -0.11062E+01 11136   0.190E+01    0.717E+01
DAV:   2    -0.712899363675E+03    0.11252E+00   -0.15124E+00 12400   0.946E+00    0.470E+01
DAV:   3    -0.712907454752E+03   -0.80911E-02   -0.55169E-01 12192   0.745E+00    0.425E+00
DAV:   4    -0.712886163800E+03    0.21291E-01   -0.23628E-01 12352   0.396E+00    0.111E+00
DAV:   5    -0.712883738560E+03    0.24252E-02   -0.58741E-02 12464   0.136E+00    0.697E-01
DAV:   6    -0.712883385303E+03    0.35326E-03   -0.61057E-03 12312   0.392E-01    0.318E-01
DAV:   7    -0.712882927956E+03    0.45735E-03   -0.19040E-03 11840   0.276E-01    0.148E-01
DAV:   8    -0.712882759407E+03    0.16855E-03   -0.12914E-03 10912   0.260E-01    0.126E-01
DAV:   9    -0.712882784146E+03   -0.24739E-04   -0.44251E-04 10488   0.863E-02    0.405E-02
DAV:  10    -0.712882768369E+03    0.15776E-04   -0.35912E-05  5816   0.660E-02    0.405E-02
DAV:  11    -0.712882758269E+03    0.10100E-04   -0.14584E-04  8504   0.815E-02    0.220E-02
DAV:  12    -0.712882759728E+03   -0.14583E-05   -0.18661E-05  5528   0.557E-02
   1 F= -.71288276E+03 E0= -.71288276E+03  d E =-.362571E-11

S11, as DFT relaxed it:
P1; a 5.502, b 9.450, c 17.966, α 81.6, β 83.9, γ 89.6
Sb 0.034 0.232 0.472
Sb 0.512 0.460 0.614
Sb 0.004 0.671 0.391
Sb 0.593 0.490 0.275
Sb 0.850 0.659 0.726
Sb 0.453 0.916 0.551
W 0.891 0.066 0.003
W 0.392 0.567 0.002
W 0.892 0.733 0.002
W 0.391 0.233 0.003
W 0.892 0.400 0.002
W 0.392 0.900 0.002
S 0.436 0.236 0.308
S 0.676 0.488 0.408
S 0.449 0.294 0.737
S 0.857 0.997 0.255
S 0.188 0.597 0.271
S 0.409 0.635 0.704
S 0.696 0.814 0.318
S 0.914 0.905 0.653
S 0.028 0.874 0.091
S 0.527 0.042 0.091
S 0.590 0.091 0.914
S 0.089 0.257 0.914
S 0.029 0.542 0.091
S 0.589 0.758 0.914
S 0.811 0.019 0.740
S 0.792 0.159 0.316
S 0.955 0.536 0.619
S 0.450 0.083 0.726
S 0.530 0.709 0.091
S 0.028 0.209 0.091
S 0.090 0.925 0.914
S 0.589 0.424 0.914
S 0.529 0.375 0.091
S 0.091 0.591 0.914
F 0.809 0.248 0.562
F 0.162 0.422 0.476
F 0.280 0.166 0.543
F 0.717 0.020 0.485
F 0.576 0.742 0.513
F 0.246 0.943 0.468
Sb has 3 S/F at 1.95–2.56 Å; W has 6 S at 2.40–2.41 Å; S–S contacts of 2.03–2.10 Å.

The relaxation of S11 on the coarser k-mesh, printed by the script:
step   energy/eV  volume/Å³  force/(eV/Å)  pressure/GPa  cycles
   1  -712.68385     908.84        0.7792         1.199      12
   2  -712.69687    922.812         0.761         0.842      15
   3  -712.78357    921.283        0.1229         0.104      14
   4  -712.78339    919.201        0.0804         0.022      15
   5  -712.79042    919.773        0.0558         0.025      12
   6  -712.79131     919.15        0.0501        -0.009      13
   7   -712.7923     917.43         0.021         0.063      18
   8  -712.87691     917.43        0.2048         0.065      12
   9  -712.86604    931.525        0.2051        -0.254      15
  10  -712.88342    919.011        0.0473         0.122      13
  11  -712.87761    924.316         0.154        -0.007      12
  12  -712.88107    921.209        0.0411         0.043      12
  13  -712.88183    917.888        0.1089         0.038      19
  14  -712.78464    919.011        0.2189         0.095      11
  15  -712.77216    932.929        0.2356        -0.198      12
  16  -712.79168    920.252        0.0378          0.03      13
  17  -712.87483    920.252        0.2264        -0.009      11
  18   -712.8588    934.209        0.2268        -0.311      15
  19  -712.88217    918.406         0.048         0.055      16
  20  -712.88392    918.713        0.0264           0.1      17

VASP's OSZICAR for S11, on the final 4×3×2 k-mesh:
       N       E                     dE             d eps       ncg     rms          rms(c)
DAV:   1    -0.713185345288E+03   -0.71319E+03   -0.12854E+01 10760   0.177E+01    0.782E+01
DAV:   2    -0.712876147051E+03    0.30920E+00   -0.14723E+00 12380   0.125E+01    0.483E+01
DAV:   3    -0.712957309281E+03   -0.81162E-01   -0.59387E-01 12570   0.768E+00    0.182E+00
DAV:   4    -0.712884745561E+03    0.72564E-01   -0.17580E-01 12210   0.384E+00    0.117E+00
DAV:   5    -0.712883911483E+03    0.83408E-03   -0.79876E-02 12310   0.185E+00    0.766E-01
DAV:   6    -0.712884053215E+03   -0.14173E-03   -0.12867E-02 12270   0.481E-01    0.463E-01
DAV:   7    -0.712883977765E+03    0.75451E-04   -0.20146E-03 11980   0.415E-01    0.246E-01
DAV:   8    -0.712883941386E+03    0.36378E-04   -0.71486E-04 12090   0.151E-01    0.759E-02
DAV:   9    -0.712883918366E+03    0.23020E-04   -0.13688E-04  9720   0.104E-01    0.488E-02
DAV:  10    -0.712883921020E+03   -0.26538E-05   -0.57598E-05  8020   0.510E-02
   1 F= -.71288392E+03 E0= -.71288392E+03  d E =-.600231E-33

S15, as DFT relaxed it:
P1; a 5.484, b 9.461, c 18.016, α 91.3, β 98.7, γ 90.0
Sb 0.814 0.675 0.529
Sb 0.173 0.384 0.378
Sb 0.790 0.273 0.613
Sb 0.399 0.499 0.726
Sb 0.669 0.159 0.265
Sb 0.280 0.982 0.462
W 0.742 0.995 0.995
W 0.243 0.494 0.996
W 0.744 0.328 0.995
W 0.243 0.828 0.995
W 0.743 0.661 0.996
W 0.243 0.161 0.995
S 0.232 0.740 0.694
S 0.453 0.449 0.593
S 0.930 0.669 0.247
S 0.678 0.988 0.744
S 0.992 0.395 0.730
S 0.258 0.261 0.262
S 0.504 0.159 0.690
S 0.855 0.208 0.398
S 0.866 0.158 0.907
S 0.364 0.991 0.907
S 0.454 0.999 0.083
S 0.953 0.833 0.083
S 0.866 0.491 0.908
S 0.455 0.332 0.083
S 0.534 0.917 0.296
S 0.578 0.814 0.678
S 0.810 0.499 0.302
S 0.896 0.843 0.313
S 0.367 0.324 0.907
S 0.866 0.823 0.907
S 0.953 0.164 0.083
S 0.453 0.665 0.084
S 0.366 0.657 0.908
S 0.954 0.498 0.084
F 0.584 0.670 0.437
F 0.912 0.482 0.505
F 0.088 0.735 0.477
F 0.606 0.925 0.514
F 0.400 0.176 0.485
F 0.142 0.989 0.554
Sb has 3 S/F at 1.92–2.51 Å; W has 6 S at 2.40–2.41 Å; S–S contacts of 2.03–2.09 Å.

The relaxation of S15 on the coarser k-mesh, printed by the script:
step   energy/eV  volume/Å³  force/(eV/Å)  pressure/GPa  cycles
   1   -712.7341    915.724        0.7505         1.165      12
   2  -712.74301    930.386        0.7514         0.864      12
   3  -712.81595    931.127        0.2502         0.084      13
   4  -712.82034    918.887        0.1431         0.072      16
   5  -712.83431    923.688        0.0316         0.022      11

VASP's OSZICAR for S15, on the final 4×3×2 k-mesh:
       N       E                     dE             d eps       ncg     rms          rms(c)
DAV:   1    -0.713729585802E+03   -0.71373E+03   -0.14251E+01 10992   0.206E+01    0.711E+01
DAV:   2    -0.712829013539E+03    0.90057E+00   -0.28383E+00 11968   0.113E+01    0.479E+01
DAV:   3    -0.713049798704E+03   -0.22079E+00   -0.77581E-01 12128   0.109E+01    0.592E+00
DAV:   4    -0.712842553094E+03    0.20725E+00   -0.26131E-01 12080   0.430E+00    0.127E+00
DAV:   5    -0.712856600470E+03   -0.14047E-01   -0.14449E-01 12352   0.196E+00    0.148E+00
DAV:   6    -0.712857604206E+03   -0.10037E-02   -0.16664E-02 12512   0.562E-01    0.120E+00
DAV:   7    -0.712856435654E+03    0.11686E-02   -0.19637E-03 11392   0.293E-01    0.104E+00
DAV:   8    -0.712855776631E+03    0.65902E-03   -0.61977E-03 11456   0.426E-01    0.704E-01
DAV:   9    -0.712855537209E+03    0.23942E-03   -0.14005E-03 11808   0.274E-01    0.475E-01
DAV:  10    -0.712855400758E+03    0.13645E-03   -0.41388E-04 10688   0.151E-01    0.343E-01
DAV:  11    -0.712855396765E+03    0.39934E-05   -0.59257E-05  6912   0.672E-02
   1 F= -.71285540E+03 E0= -.71285540E+03  d E =-.363246E-15

S16, as DFT relaxed it:
P1; a 5.506, b 9.429, c 17.530, α 92.8, β 90.1, γ 90.1
Sb 0.316 0.229 0.541
Sb 0.850 0.483 0.383
Sb 0.312 0.715 0.610
Sb 0.798 0.505 0.719
Sb 0.339 0.694 0.276
Sb 0.813 0.969 0.454
W 0.263 0.051 0.998
W 0.763 0.551 0.998
W 0.263 0.718 0.998
W 0.764 0.218 0.998
W 0.263 0.385 0.998
W 0.764 0.885 0.998
S 0.350 0.539 0.710
S 0.857 0.656 0.614
S 0.885 0.327 0.262
S 0.745 0.137 0.723
S 0.356 0.873 0.730
S 0.787 0.655 0.283
S 0.371 0.087 0.722
S 0.321 0.922 0.359
S 0.094 0.877 0.909
S 0.597 0.043 0.909
S 0.596 0.060 0.087
S 0.098 0.226 0.087
S 0.095 0.544 0.909
S 0.597 0.726 0.087
S 0.297 0.074 0.279
S 0.806 0.275 0.636
S 0.291 0.556 0.387
S 0.920 0.114 0.271
S 0.596 0.710 0.909
S 0.095 0.210 0.908
S 0.097 0.893 0.088
S 0.595 0.393 0.087
S 0.595 0.376 0.908
S 0.096 0.559 0.087
F 0.553 0.217 0.458
F 0.320 0.434 0.534
F 0.068 0.224 0.459
F 0.579 0.981 0.539
F 0.797 0.764 0.460
F 0.063 0.970 0.535
Sb has 3 S/F at 1.94–2.57 Å; W has 6 S at 2.40–2.41 Å; S–S contacts of 2.03–2.12 Å.

The relaxation of S16 on the coarser k-mesh, printed by the script:
step   energy/eV  volume/Å³  force/(eV/Å)  pressure/GPa  cycles
   1  -712.73851    900.273        0.7371         1.214      11
   2  -712.75083    914.789        0.7332         0.814      15
   3   -712.8486    913.116        0.2426         0.224      15
   4  -712.85376    909.832        0.1339         0.028      17
   5  -712.86453    910.644        0.0223         0.031      12
   6  -712.95428    910.644        0.2431        -0.015      12
   7  -712.93563    924.893        0.2437        -0.356      15
   8  -712.96727    908.854        0.1122             0      18
   9  -712.96978    908.134        0.1053          0.06      13
  10  -712.97311    908.315        0.0698         0.114      17
  11  -712.97591    908.978         0.031         0.055      17

VASP's OSZICAR for S16, on the final 4×3×2 k-mesh:
       N       E                     dE             d eps       ncg     rms          rms(c)
DAV:   1    -0.713469092266E+03   -0.71347E+03   -0.13862E+01 11816   0.220E+01    0.772E+01
DAV:   2    -0.713029684042E+03    0.43941E+00   -0.30761E+00 12192   0.125E+01    0.517E+01
DAV:   3    -0.713126471385E+03   -0.96787E-01   -0.13636E+00 12216   0.151E+01    0.802E+00
DAV:   4    -0.712975547963E+03    0.15092E+00   -0.57472E-01 12120   0.668E+00    0.158E+00
DAV:   5    -0.712977351126E+03   -0.18032E-02   -0.26416E-01 12704   0.281E+00    0.985E-01
DAV:   6    -0.712976561217E+03    0.78991E-03   -0.25017E-02 12176   0.667E-01    0.593E-01
DAV:   7    -0.712975963302E+03    0.59791E-03   -0.61415E-03 12136   0.648E-01    0.364E-01
DAV:   8    -0.712975747884E+03    0.21542E-03   -0.26828E-03 11944   0.339E-01    0.931E-02
DAV:   9    -0.712975730430E+03    0.17454E-04   -0.52116E-04 10976   0.177E-01    0.721E-02
DAV:  10    -0.712975723347E+03    0.70825E-05   -0.10063E-04  7432   0.693E-02
   1 F= -.71297572E+03 E0= -.71297572E+03  d E =-.794501E-15

S17, as DFT relaxed it:
P1; a 5.504, b 9.428, c 17.848, α 82.6, β 81.2, γ 89.9
Sb 0.058 0.317 0.465
Sb 0.448 0.546 0.623
Sb 0.095 0.815 0.396
Sb 0.663 0.621 0.288
Sb 0.906 0.742 0.730
Sb 0.517 0.044 0.552
W 0.842 0.057 0.008
W 0.343 0.557 0.008
W 0.843 0.724 0.008
W 0.342 0.224 0.008
W 0.841 0.390 0.009
W 0.342 0.891 0.008
S 0.727 0.257 0.282
S 0.617 0.378 0.370
S 0.352 0.371 0.744
S 0.114 0.992 0.276
S 0.107 0.656 0.296
S 0.461 0.702 0.724
S 0.551 0.755 0.394
S 0.962 0.983 0.647
S 0.964 0.868 0.098
S 0.466 0.036 0.098
S 0.553 0.079 0.918
S 0.052 0.246 0.919
S 0.966 0.535 0.098
S 0.553 0.746 0.919
S 0.948 0.122 0.727
S 0.098 0.205 0.284
S 0.009 0.620 0.619
S 0.320 0.160 0.735
S 0.465 0.702 0.097
S 0.964 0.201 0.098
S 0.054 0.912 0.918
S 0.555 0.413 0.919
S 0.465 0.369 0.098
S 0.054 0.578 0.919
F 0.778 0.294 0.548
F 0.053 0.521 0.471
F 0.263 0.301 0.548
F 0.797 0.067 0.468
F 0.533 0.840 0.549
F 0.311 0.057 0.470
Sb has 3 S/F at 1.94–2.57 Å; W has 6 S at 2.40–2.41 Å; S–S contacts of 2.03–2.11 Å.

The relaxation of S17 on the coarser k-mesh, printed by the script:
step   energy/eV  volume/Å³  force/(eV/Å)  pressure/GPa  cycles
   1  -712.74145    900.444        0.7396         1.209      12
   2  -712.75278    914.929        0.7336           0.8      15
   3  -712.85026    911.572        0.2547         0.277      15
   4  -712.85488    908.866        0.1115         0.021      14
   5  -712.86624    909.824        0.0394          0.03      12
   6  -712.95014    909.824        0.2397        -0.011      12
   7  -712.93366    924.083        0.2367        -0.361      15
   8  -712.96973    908.961        0.0893        -0.097      16
   9  -712.97251    906.756        0.0455         0.103      13
  10  -712.97297    907.321        0.0266         0.109      14

VASP's OSZICAR for S17, on the final 4×3×2 k-mesh:
       N       E                     dE             d eps       ncg     rms          rms(c)
DAV:   1    -0.713107677394E+03   -0.71311E+03   -0.12224E+01 11312   0.196E+01    0.717E+01
DAV:   2    -0.713037757145E+03    0.69920E-01   -0.21828E+00 12416   0.125E+01    0.490E+01
DAV:   3    -0.713090516926E+03   -0.52760E-01   -0.11651E+00 12296   0.125E+01    0.111E+01
DAV:   4    -0.712975589852E+03    0.11493E+00   -0.50654E-01 12192   0.632E+00    0.116E+00
DAV:   5    -0.712974457610E+03    0.11322E-02   -0.21709E-01 12672   0.247E+00    0.730E-01
DAV:   6    -0.712973690263E+03    0.76735E-03   -0.20413E-02 12160   0.579E-01    0.468E-01
DAV:   7    -0.712973162030E+03    0.52823E-03   -0.41053E-03 12312   0.463E-01    0.340E-01
DAV:   8    -0.712972976730E+03    0.18530E-03   -0.14859E-03 11720   0.199E-01    0.991E-02
DAV:   9    -0.712972948746E+03    0.27984E-04   -0.48542E-04  9960   0.119E-01    0.580E-02
DAV:  10    -0.712972939620E+03    0.91254E-05   -0.94867E-05  7696   0.643E-02
   1 F= -.71297294E+03 E0= -.71297294E+03  d E =-.137074E-29

S19, as DFT relaxed it:
P1; a 5.484, b 9.464, c 17.838, α 93.6, β 90.0, γ 90.0
Sb 0.580 0.156 0.523
Sb 0.147 0.423 0.372
Sb 0.647 0.571 0.608
Sb 0.094 0.365 0.720
Sb 0.594 0.631 0.261
Sb 0.080 0.837 0.457
W 0.388 0.747 0.990
W 0.888 0.247 0.990
W 0.388 0.414 0.990
W 0.889 0.914 0.990
W 0.389 0.080 0.990
W 0.888 0.580 0.990
S 0.245 0.118 0.689
S 0.974 0.392 0.587
S 0.325 0.116 0.242
S 0.824 0.878 0.738
S 0.504 0.467 0.724
S 0.472 0.297 0.296
S 0.972 0.698 0.684
S 0.474 0.602 0.393
S 0.220 0.570 0.902
S 0.721 0.736 0.902
S 0.721 0.758 0.078
S 0.221 0.924 0.078
S 0.221 0.237 0.902
S 0.720 0.424 0.078
S 0.746 0.877 0.292
S 0.891 0.040 0.672
S 0.003 0.527 0.256
S 0.392 0.954 0.309
S 0.721 0.403 0.903
S 0.222 0.904 0.902
S 0.221 0.592 0.078
S 0.722 0.091 0.078
S 0.721 0.071 0.902
S 0.222 0.258 0.078
F 0.764 0.148 0.432
F 0.471 0.346 0.500
F 0.280 0.089 0.472
F 0.780 0.906 0.507
F 0.970 0.648 0.481
F 0.263 0.848 0.549
Sb has 3 S/F at 1.92–2.51 Å; W has 6 S at 2.40–2.41 Å; S–S contacts of 2.03–2.09 Å.

The relaxation of S19 on the coarser k-mesh, printed by the script:
step   energy/eV  volume/Å³  force/(eV/Å)  pressure/GPa  cycles
   1  -712.72646    915.923        0.7546         1.165      13
   2  -712.73357    929.212        0.7398         0.858      16
   3  -712.81354    926.145        0.2645         0.283      14
   4  -712.81573    919.775        0.1272         0.092      18
   5  -712.82578     923.95        0.0219         0.047      12

VASP's OSZICAR for S19, on the final 4×3×2 k-mesh:
       N       E                     dE             d eps       ncg     rms          rms(c)
DAV:   1    -0.713015244277E+03   -0.71302E+03   -0.11787E+01 11584   0.222E+01    0.760E+01
DAV:   2    -0.712893995404E+03    0.12125E+00   -0.20885E+00 12184   0.121E+01    0.499E+01
DAV:   3    -0.712920151535E+03   -0.26156E-01   -0.90658E-01 12448   0.125E+01    0.662E+00
DAV:   4    -0.712856849739E+03    0.63302E-01   -0.40453E-01 12352   0.551E+00    0.120E+00
DAV:   5    -0.712854390139E+03    0.24596E-02   -0.17178E-01 12648   0.270E+00    0.705E-01
DAV:   6    -0.712854183432E+03    0.20671E-03   -0.15671E-02 12344   0.816E-01    0.377E-01
DAV:   7    -0.712854009555E+03    0.17388E-03   -0.40072E-03 12016   0.415E-01    0.214E-01
DAV:   8    -0.712853777099E+03    0.23246E-03   -0.13689E-03 11496   0.314E-01    0.715E-02
DAV:   9    -0.712853754624E+03    0.22475E-04   -0.37556E-04 10760   0.208E-01    0.444E-02
DAV:  10    -0.712853742154E+03    0.12470E-04   -0.37191E-05  5624   0.705E-02
   1 F= -.71285374E+03 E0= -.71285374E+03  d E =-.266264E-31

S25, as DFT relaxed it:
P1; a 5.512, b 9.448, c 17.501, α 90.7, β 92.9, γ 90.1
Sb 0.620 0.196 0.453
Sb 0.116 0.461 0.618
Sb 0.690 0.684 0.388
Sb 0.131 0.455 0.292
Sb 0.645 0.685 0.721
Sb 0.150 0.956 0.550
W 0.761 0.077 0.004
W 0.261 0.577 0.004
W 0.761 0.744 0.004
W 0.260 0.244 0.004
W 0.761 0.411 0.005
W 0.261 0.911 0.004
S 0.561 0.519 0.282
S 0.095 0.575 0.413
S 0.088 0.322 0.740
S 0.217 0.090 0.273
S 0.834 0.815 0.272
S 0.199 0.642 0.720
S 0.182 0.887 0.300
S 0.644 0.907 0.641
S 0.943 0.913 0.093
S 0.442 0.079 0.094
S 0.414 0.076 0.915
S 0.912 0.242 0.915
S 0.942 0.580 0.094
S 0.414 0.742 0.915
S 0.676 0.063 0.724
S 0.141 0.228 0.367
S 0.678 0.537 0.609
S 0.051 0.108 0.734
S 0.442 0.746 0.094
S 0.942 0.246 0.094
S 0.914 0.908 0.914
S 0.415 0.409 0.915
S 0.441 0.412 0.094
S 0.914 0.575 0.915
F 0.404 0.200 0.539
F 0.611 0.401 0.455
F 0.880 0.209 0.536
F 0.387 0.950 0.470
F 0.155 0.751 0.550
F 0.903 0.940 0.465
Sb has 3 S/F at 1.94–2.54 Å; W has 6 S at 2.39–2.41 Å; S–S contacts of 2.00–2.14 Å.

The relaxation of S25 on the coarser k-mesh, printed by the script:
step   energy/eV  volume/Å³  force/(eV/Å)  pressure/GPa  cycles
   1  -712.81149    899.329         0.789         1.188      13
   2  -712.82764    913.533        0.7914         0.819      13
   3  -712.91456    912.079        0.1464         0.153      14
   4  -712.91694     909.97         0.086         0.013      15
   5  -712.92321    910.816        0.0474         0.057      15
   6  -712.92244    911.736        0.0672         0.069      15
   7  -712.92523    911.493        0.0366         -0.05      13
   8  -712.92304     908.15        0.0744         0.135      13
   9  -712.92485    908.736        0.0218         0.119      15
  10  -712.95572    908.736        0.1601         0.079      12
  11  -712.94299    923.206        0.1622        -0.285      16
  12  -712.96521    909.213        0.0442          0.06      17
  13  -712.96637    910.241        0.0312         0.012      12

VASP's OSZICAR for S25, on the final 4×3×2 k-mesh:
       N       E                     dE             d eps       ncg     rms          rms(c)
DAV:   1    -0.713558657769E+03   -0.71356E+03   -0.10821E+01 11624   0.247E+01    0.743E+01
DAV:   2    -0.713085385557E+03    0.47327E+00   -0.37484E+00 12192   0.124E+01    0.531E+01
DAV:   3    -0.713263399324E+03   -0.17801E+00   -0.25172E+00 12328   0.169E+01    0.151E+01
DAV:   4    -0.712966576269E+03    0.29682E+00   -0.11937E+00 12328   0.943E+00    0.281E+00
DAV:   5    -0.712968578403E+03   -0.20021E-02   -0.50644E-01 12680   0.326E+00    0.144E+00
DAV:   6    -0.712968076669E+03    0.50173E-03   -0.40641E-02 12320   0.982E-01    0.619E-01
DAV:   7    -0.712967216827E+03    0.85984E-03   -0.92030E-03 12032   0.645E-01    0.407E-01
DAV:   8    -0.712966200486E+03    0.10163E-02   -0.56079E-03 12152   0.550E-01    0.452E-01
DAV:   9    -0.712966271819E+03   -0.71333E-04   -0.19690E-03 11192   0.232E-01    0.112E-01
DAV:  10    -0.712966255307E+03    0.16512E-04   -0.25605E-04 10048   0.888E-02    0.885E-02
DAV:  11    -0.712966218129E+03    0.37178E-04   -0.43605E-05  6072   0.824E-02    0.240E-02
DAV:  12    -0.712966222013E+03   -0.38838E-05   -0.16190E-04  8888   0.838E-02    0.139E-02
DAV:  13    -0.712966222883E+03   -0.87020E-06   -0.19097E-05  5656   0.390E-02
   1 F= -.71296622E+03 E0= -.71296622E+03  d E =-.433097E-39

S34, as DFT relaxed it:
P1; a 5.506, b 9.462, c 17.489, α 93.4, β 94.3, γ 90.1
Sb 0.547 0.176 0.455
Sb 0.151 0.935 0.622
Sb 0.439 0.663 0.395
Sb 0.964 0.878 0.298
Sb 0.628 0.720 0.719
Sb 0.047 0.424 0.562
W 0.212 0.883 0.008
W 0.712 0.383 0.008
W 0.212 0.216 0.008
W 0.712 0.716 0.008
W 0.213 0.549 0.008
W 0.713 0.050 0.008
S 0.244 0.523 0.278
S 0.047 0.779 0.421
S 0.680 0.149 0.711
S 0.873 0.242 0.275
S 0.531 0.811 0.287
S 0.544 0.820 0.596
S 0.908 0.449 0.305
S 0.607 0.479 0.647
S 0.067 0.059 0.098
S 0.567 0.894 0.098
S 0.524 0.873 0.918
S 0.023 0.705 0.919
S 0.066 0.392 0.098
S 0.525 0.207 0.918
S 0.721 0.355 0.741
S 0.986 0.119 0.370
S 0.061 0.788 0.730
S 0.343 0.078 0.739
S 0.566 0.226 0.098
S 0.067 0.726 0.098
S 0.024 0.039 0.918
S 0.523 0.540 0.918
S 0.567 0.559 0.098
S 0.025 0.373 0.918
F 0.810 0.175 0.536
F 0.541 0.971 0.453
F 0.334 0.171 0.541
F 0.782 0.425 0.481
F 0.050 0.629 0.564
F 0.258 0.430 0.476
Sb has 3 S/F at 1.94–2.55 Å; W has 6 S at 2.40–2.41 Å; S–S contacts of 2.00–2.14 Å.

The relaxation of S34 on the coarser k-mesh, printed by the script:
step   energy/eV  volume/Å³  force/(eV/Å)  pressure/GPa  cycles
   1  -712.86369    895.024        0.7966         1.176      12
   2  -712.87889    909.414        0.7856         0.765      16
   3  -712.95759    907.567         0.158         0.147      14
   4  -712.95846    906.016         0.074         0.053      15
   5   -712.9643    907.642        0.0403         0.062      15
   6  -712.96227    908.566        0.0573         0.038      12
   7  -712.96475    907.764        0.0274         0.055      17
   8  -712.96025    907.764        0.0866         0.052      12
   9  -712.94387    922.418        0.0885        -0.319      17
  10  -712.96509    907.051        0.0346          0.05      16

VASP's OSZICAR for S34, on the final 4×3×2 k-mesh:
       N       E                     dE             d eps       ncg     rms          rms(c)
DAV:   1    -0.712944465237E+03   -0.71294E+03   -0.10709E+01 10808   0.170E+01    0.751E+01
DAV:   2    -0.712977422523E+03   -0.32957E-01   -0.11262E+00 12448   0.917E+00    0.490E+01
DAV:   3    -0.712983726470E+03   -0.63039E-02   -0.43347E-01 12280   0.717E+00    0.462E+00
DAV:   4    -0.712968697293E+03    0.15029E-01   -0.19118E-01 12448   0.344E+00    0.999E-01
DAV:   5    -0.712965770064E+03    0.29272E-02   -0.53881E-02 12520   0.134E+00    0.429E-01
DAV:   6    -0.712965661374E+03    0.10869E-03   -0.60377E-03 12024   0.358E-01    0.245E-01
DAV:   7    -0.712965388432E+03    0.27294E-03   -0.14166E-03 11584   0.261E-01    0.234E-01
DAV:   8    -0.712965204801E+03    0.18363E-03   -0.76771E-04 10792   0.209E-01    0.114E-01
DAV:   9    -0.712965221534E+03   -0.16733E-04   -0.31691E-04 10288   0.785E-02    0.343E-02
DAV:  10    -0.712965207079E+03    0.14455E-04   -0.17166E-05  5432   0.477E-02    0.323E-02
DAV:  11    -0.712965195401E+03    0.11678E-04   -0.49294E-05  6136   0.624E-02
   1 F= -.71296520E+03 E0= -.71296520E+03  d E =-.426885E-22
